# Searches of neighbouring compositions: KEr3Te3Br18Cl4

DFT here is VASP in r²SCAN+rVV10. “The potential” is a learned interatomic potential.

KEr2Br3Cl4, as DFT relaxed it:
P1; a 6.842, b 12.735, c 13.262, α 77.8, β 85.1, γ 89.6
K 0.743 0.176 0.459
K 0.218 0.759 0.040
K 0.782 0.240 0.965
K 0.256 0.809 0.537
Er 0.204 0.404 0.247
Er 0.778 0.899 0.252
Er 0.692 0.593 0.261
Er 0.275 0.098 0.238
Er 0.302 0.405 0.737
Er 0.716 0.899 0.759
Er 0.802 0.597 0.750
Er 0.221 0.101 0.747
Br 0.951 0.238 0.197
Br 0.008 0.714 0.312
Br 0.256 0.214 0.404
Br 0.729 0.782 0.093
Br 0.883 0.426 0.391
Br 0.982 0.286 0.695
Br 0.046 0.764 0.799
Br 0.281 0.213 0.906
Br 0.754 0.788 0.591
Br 0.598 0.525 0.604
Br 0.048 0.474 0.888
Br 0.896 0.016 0.884
Cl 0.444 0.285 0.149
Cl 0.512 0.748 0.339
Cl 0.393 0.483 0.377
Cl 0.576 0.037 0.121
Cl 0.456 0.548 0.126
Cl 0.525 0.996 0.369
Cl 0.094 0.982 0.128
Cl 0.967 0.532 0.132
Cl 0.010 0.976 0.374
Cl 0.478 0.252 0.653
Cl 0.551 0.711 0.845
Cl 0.561 0.445 0.863
Cl 0.466 0.000 0.628
Cl 0.413 0.956 0.877
Cl 0.982 0.027 0.627
Cl 0.108 0.566 0.623
K has 9 or 10 Br/Cl at 3.12–3.96 Å; Er has 7 Br/Cl at 2.61–2.95 Å.

The relaxation of KEr2Br3Cl4 on the coarser k-mesh, printed by the script:
step   energy/eV  volume/Å³  force/(eV/Å)  pressure/GPa  cycles
   1  -646.71231   1132.606        0.0889        -0.145       8
   2  -646.70605   1112.281        0.0889         0.254      11
   3  -646.72709   1125.196        0.0069         0.041      12

VASP's OSZICAR for KEr2Br3Cl4, on the final 4×2×2 k-mesh:
       N       E                     dE             d eps       ncg     rms          rms(c)
DAV:   1    -0.646792198374E+03   -0.64679E+03   -0.82336E+00  7808   0.130E+01    0.375E+00
DAV:   2    -0.646813772846E+03   -0.21574E-01   -0.65245E-01  9256   0.496E+00    0.238E+00
DAV:   3    -0.646806670416E+03    0.71024E-02   -0.10599E-01  9408   0.134E+00    0.112E+00
DAV:   4    -0.646809379941E+03   -0.27095E-02   -0.16056E-02  9504   0.702E-01    0.492E-01
DAV:   5    -0.646809133265E+03    0.24668E-03   -0.31169E-03  9408   0.239E-01    0.120E-01
DAV:   6    -0.646809166507E+03   -0.33242E-04   -0.55085E-04  8592   0.128E-01    0.593E-02
DAV:   7    -0.646809167825E+03   -0.13177E-05   -0.52146E-05  4968   0.411E-02
   1 F= -.64680917E+03 E0= -.64680917E+03  d E =-.401483E-23

ErBr2Cl, as DFT relaxed it:
P1; a 6.897, b 6.924, c 18.545, α 89.9, β 89.7, γ 60.4
Er 0.116 0.442 0.672
Er 0.443 0.781 0.671
Er 0.782 0.779 0.327
Er 0.119 0.108 0.327
Er 0.443 0.108 0.005
Er 0.105 0.779 0.005
Br 0.777 0.094 0.918
Br 0.435 0.458 0.585
Br 0.814 0.442 0.239
Br 0.776 0.468 0.757
Br 0.106 0.444 0.410
Br 0.432 0.786 0.920
Br 0.448 0.786 0.412
Br 0.412 0.445 0.093
Br 0.794 0.099 0.413
Br 0.783 0.766 0.588
Br 0.122 0.112 0.586
Br 0.121 0.442 0.921
Cl 0.144 0.073 0.082
Cl 0.409 0.111 0.749
Cl 0.452 0.071 0.249
Cl 0.149 0.740 0.749
Cl 0.772 0.817 0.083
Cl 0.078 0.817 0.249
Er has 6 Br/Cl at 2.61–2.77 Å.

The relaxation of ErBr2Cl on the coarser k-mesh, printed by the script:
step   energy/eV  volume/Å³  force/(eV/Å)  pressure/GPa  cycles
   1   -448.4411    786.527        0.0526        -0.371      10
   2  -448.45412     770.89        0.0565        -0.095      10
   3  -448.48103    770.244          0.02         0.027      11

VASP's OSZICAR for ErBr2Cl, on the final 4×4×2 k-mesh:
       N       E                     dE             d eps       ncg     rms          rms(c)
DAV:   1    -0.448704634155E+03   -0.44870E+03   -0.63499E+00  8552   0.161E+01    0.395E+00
DAV:   2    -0.448539543979E+03    0.16509E+00   -0.50515E-01  8576   0.496E+00    0.192E+00
DAV:   3    -0.448520677732E+03    0.18866E-01   -0.25590E-01  8712   0.186E+00    0.153E+00
DAV:   4    -0.448524215006E+03   -0.35373E-02   -0.26694E-02  7992   0.118E+00    0.201E+00
DAV:   5    -0.448521589350E+03    0.26257E-02   -0.22726E-02  9096   0.725E-01    0.977E-01
DAV:   6    -0.448521195684E+03    0.39367E-03   -0.44062E-03  8464   0.282E-01    0.663E-01
DAV:   7    -0.448520982617E+03    0.21307E-03   -0.34728E-04  8232   0.135E-01    0.605E-01
DAV:   8    -0.448520797654E+03    0.18496E-03   -0.36465E-04  7728   0.595E-02    0.442E-01
DAV:   9    -0.448520776810E+03    0.20844E-04   -0.48092E-05  5256   0.427E-02    0.342E-01
DAV:  10    -0.448520751456E+03    0.25354E-04   -0.10432E-04  6536   0.408E-02    0.205E-01
DAV:  11    -0.448520748487E+03    0.29687E-05   -0.21447E-05  4120   0.398E-02
   1 F= -.44852075E+03 E0= -.44852075E+03  d E =-.569329E-15

KEr2Br7, as DFT relaxed it:
Pc; a 7.144, b 13.040, c 13.318, α 90.0, β 91.0, γ 90.0
K 2a 0.574 0.960 0.173
K 2a 0.913 0.460 0.746
Er 2a 0.041 0.915 0.458
Er 2a 0.946 0.784 0.951
Er 2a 0.541 0.716 0.469
Er 2a 0.446 0.415 0.461
Br 2a 0.656 0.726 0.083
Br 2a 0.325 0.850 0.592
Br 2a 0.723 0.039 0.402
Br 2a 0.211 0.914 0.868
Br 2a 0.832 0.774 0.337
Br 2a 0.676 0.313 0.323
Br 2a 0.316 0.825 0.332
Br 2a 0.765 0.539 0.518
Br 2a 0.020 0.068 0.612
Br 2a 0.812 0.813 0.596
Br 2a 0.276 0.586 0.552
Br 2a 0.172 0.324 0.588
Br 2a 0.467 0.568 0.308
Br 2a 0.162 0.650 0.828
K has 8 Br at 3.23–3.79 Å; Er has 7 Br at 2.79–2.93 Å.

The relaxation of KEr2Br7 on the coarser k-mesh, printed by the script:
step   energy/eV  volume/Å³  force/(eV/Å)  pressure/GPa  cycles
   1  -751.67099   1245.965        0.0695         0.032      12
   2  -751.65746   1223.321        0.0711         0.383      11
   3  -751.68165   1240.572        0.0081         0.019      11

VASP's OSZICAR for KEr2Br7, on the final 3×2×2 k-mesh:
       N       E                     dE             d eps       ncg     rms          rms(c)
DAV:   1    -0.751835680194E+03   -0.75184E+03   -0.85836E+00  5488   0.130E+01    0.307E+00
DAV:   2    -0.751792295677E+03    0.43385E-01   -0.52873E-01  6016   0.491E+00    0.159E+00
DAV:   3    -0.751777260834E+03    0.15035E-01   -0.12439E-01  6264   0.127E+00    0.119E+00
DAV:   4    -0.751779448891E+03   -0.21881E-02   -0.13237E-02  6400   0.650E-01    0.808E-01
DAV:   5    -0.751780730655E+03   -0.12818E-02   -0.32396E-03  6392   0.232E-01    0.231E-01
DAV:   6    -0.751780541113E+03    0.18954E-03   -0.55645E-04  6152   0.117E-01    0.533E-02
DAV:   7    -0.751780544443E+03   -0.33307E-05   -0.20418E-05  2872   0.305E-02
   1 F= -.75178054E+03 E0= -.75178054E+03  d E =-.262284E-11

ErCl3, as DFT relaxed it:
R-3c; a 6.409, b 6.409, c 17.951, α 90.0, β 90.0, γ 120.0
Er 6b 0.667 0.333 0.333
Cl 18e 0.667 0.667 0.417
Er has 6 Cl at 2.61 Å.

The relaxation of ErCl3 on the coarser k-mesh, printed by the script:
step   energy/eV  volume/Å³  force/(eV/Å)  pressure/GPa  cycles
   1  -122.95508    224.338        0.1209        -0.107       8
   2  -122.98244    219.876         0.119         0.154       9
   3  -122.99905    208.079        0.1032         0.098       9
   4  -123.01413    214.339        0.0193         0.011      12
   5  -123.01583    212.875        0.0056         0.077      10

VASP's OSZICAR for ErCl3, on the final 5×5×4 k-mesh:
       N       E                     dE             d eps       ncg     rms          rms(c)
DAV:   1    -0.123012014583E+03   -0.12301E+03   -0.16328E+00  4832   0.113E+01    0.229E+00
DAV:   2    -0.123015719745E+03   -0.37052E-02   -0.46032E-02  4824   0.188E+00    0.137E+00
DAV:   3    -0.123015905858E+03   -0.18611E-03   -0.66424E-03  4936   0.623E-01    0.328E-01
DAV:   4    -0.123015938675E+03   -0.32817E-04   -0.66378E-04  5152   0.199E-01    0.756E-02
DAV:   5    -0.123015917057E+03    0.21618E-04   -0.11827E-04  5504   0.717E-02    0.277E-02
DAV:   6    -0.123015920965E+03   -0.39075E-05   -0.76337E-06  3472   0.188E-02    0.128E-02
DAV:   7    -0.123015920634E+03    0.33118E-06   -0.11140E-06  2472   0.160E-02
   1 F= -.12301592E+03 E0= -.12301592E+03  d E =-.927183E-18

TeBr3, as DFT relaxed it:
Cm; a 6.825, b 11.741, c 7.169, α 90.0, β 108.8, γ 90.0
Te 4b 0.473 0.880 0.394
Br 4b 0.637 0.338 0.112
Br 2a 0.638 0.000 0.132
Br 4b 0.303 0.840 0.660
Br 2a 0.802 0.000 0.679
Te has 4 Br at 2.57–2.87 Å.

The relaxation of TeBr3 on the coarser k-mesh, printed by the script:
step   energy/eV  volume/Å³  force/(eV/Å)  pressure/GPa  cycles
   1   -131.6694    291.494        0.2043        -0.352      10
   2  -131.68734    285.702        0.2096        -0.221       9
   3   -131.7209    273.598        0.0911          0.05      10
   4   -131.7228    271.947        0.0143         0.014       9

VASP's OSZICAR for TeBr3, on the final 4×4×4 k-mesh:
       N       E                     dE             d eps       ncg     rms          rms(c)
DAV:   1    -0.131956917047E+03   -0.13196E+03   -0.14344E+00  1992   0.740E+00    0.223E+00
DAV:   2    -0.131718116959E+03    0.23880E+00   -0.46641E-01  1936   0.379E+00    0.460E+00
DAV:   3    -0.131725433567E+03   -0.73166E-02   -0.81945E-02  2304   0.121E+00    0.288E+00
DAV:   4    -0.131725018938E+03    0.41463E-03   -0.41489E-03  2488   0.293E-01    0.131E+00
DAV:   5    -0.131724459381E+03    0.55956E-03   -0.19367E-03  2272   0.203E-01    0.267E-01
DAV:   6    -0.131724517583E+03   -0.58201E-04   -0.53197E-04  2264   0.859E-02    0.109E-01
DAV:   7    -0.131724514458E+03    0.31242E-05   -0.45237E-05  2344   0.324E-02    0.451E-02
DAV:   8    -0.131724517668E+03   -0.32099E-05   -0.14286E-05  2344   0.154E-02    0.757E-03
DAV:   9    -0.131724518099E+03   -0.43114E-06   -0.11843E-06  1472   0.519E-03
   1 F= -.13172452E+03 E0= -.13172452E+03  d E =-.780896E-22

Br, as DFT relaxed it:
Cmce; a 6.776, b 4.182, c 8.652, α 90.0, β 90.0, γ 90.0
Br 8f 0.500 0.646 0.117
Br–Br contacts of 2.36 Å.

The relaxation of Br on the coarser k-mesh, printed by the script:
step  energy/eV  volume/Å³  force/(eV/Å)  pressure/GPa  cycles
   1  -52.21474    136.246        0.0557        -0.662       7
   2  -52.23058    133.533        0.0527        -0.547       9
   3  -52.26442    127.345        0.0112        -0.397      10
   4  -52.26892    119.713        0.0194         0.273      11
   5  -52.27252     123.01        0.0198        -0.044      10
   6  -52.27262    122.603        0.0126         0.039       9

VASP's OSZICAR for Br, on the final 9×9×4 k-mesh:
       N       E                     dE             d eps       ncg     rms          rms(c)
DAV:   1    -0.522728698829E+02   -0.52273E+02   -0.50107E-01  4856   0.392E+00    0.344E-01
DAV:   2    -0.522728690687E+02    0.81416E-06   -0.12284E-02  6104   0.526E-01    0.220E-01
DAV:   3    -0.522726440331E+02    0.22504E-03   -0.31074E-03  5552   0.272E-01    0.415E-02
DAV:   4    -0.522726588733E+02   -0.14840E-04   -0.49470E-04  5800   0.962E-02    0.270E-02
DAV:   5    -0.522726794504E+02   -0.20577E-04   -0.51083E-05  5856   0.389E-02    0.733E-03
DAV:   6    -0.522726788043E+02    0.64610E-06   -0.17114E-06  5408   0.592E-03
   1 F= -.52272679E+02 E0= -.52272679E+02  d E =-.150736E-13

The lowest of them:
P-1; a 6.842, b 7.816, c 12.401, α 72.5, β 87.8, γ 72.7
Er 2i 0.281 0.388 0.078
Te 2i 0.417 0.927 0.364
Br 2i 0.442 0.457 0.865
Br 2i 0.005 0.258 0.991
Br 2i 0.559 0.029 0.145
Br 2i 0.133 0.316 0.289
Br 2i 0.157 0.808 0.302
Br 2i 0.714 0.126 0.431
Br 2i 0.301 0.379 0.585
Er has 6 Br at 2.73–2.79 Å; Te has 4 Br at 2.47–2.82 Å.

The lowest states of the two searches for ErTeBr5Cl2, in the potential:
group  atoms  Å³/atom  meV/atom
P1        18    31.74       0.0
P1        18    31.76       0.0
P1        18    31.86       0.5
P1        18    31.79       1.2
P1        18    31.95       1.9
P1        18    31.64       2.4
P1        18    31.47      15.7
P1        18    33.24      16.4
P1        18    31.30      17.0
P1        18    33.27      17.1
P1        18    33.43      17.3
P1        18    31.27      17.3

The lowest of them:
P1; a 6.771, b 7.302, c 13.044, α 99.8, β 91.1, γ 115.4
Er 0.297 0.077 0.086
Er 0.710 0.920 0.917
Te 0.642 0.784 0.299
Te 0.349 0.216 0.695
Br 0.443 0.717 0.455
Br 0.548 0.288 0.539
Br 0.258 0.420 0.182
Br 0.734 0.572 0.818
Br 0.291 0.717 0.968
Br 0.145 0.424 0.671
Br 0.050 0.875 0.604
Br 0.944 0.123 0.389
Br 0.611 0.989 0.730
Br 0.844 0.575 0.321
Cl 0.137 0.139 0.910
Cl 0.392 0.009 0.261
Cl 0.868 0.856 0.091
Cl 0.691 0.249 0.029
Er has 6 Br/Cl at 2.54–2.80 Å; Te has 3 Br at 2.46–2.51 Å.

The lowest states of the two searches for Er2TeBr7Cl3, in the potential:
group  atoms  Å³/atom  meV/atom
P1        13    31.80       0.0
P1        26    31.74       0.3
P1        13    31.40       0.4
P1        26    31.73       0.7
P1        13    31.82       0.9
P1        26    31.55       1.0
P1        26    31.55       1.0
P1        26    31.54       1.1
P1        26    31.27       1.5
P1        26    32.00       2.0
P1        26    31.79       2.1
P1        26    31.64       2.8

The lowest of them:
P1; a 6.885, b 7.271, c 9.771, α 105.2, β 94.2, γ 116.2
Er 0.709 0.801 0.206
Er 0.421 0.201 0.205
Te 0.159 0.502 0.573
Br 0.552 0.391 0.988
Br 0.988 0.964 0.026
Br 0.152 0.079 0.405
Br 0.288 0.539 0.270
Br 0.190 0.861 0.694
Br 0.550 0.624 0.671
Br 0.008 0.341 0.760
Cl 0.661 0.109 0.389
Cl 0.448 0.871 0.037
Cl 0.789 0.568 0.348
Er has 7 Br/Cl at 2.62–2.97 Å; Te has 3 Br at 2.46–2.47 Å.

The lowest states of the two searches for Er3Te2Br13Cl4, in the potential:
group  atoms  Å³/atom  meV/atom
P1        22    31.31       0.0
P1        22    31.51       0.3
P1        22    32.63       0.3
P1        22    31.72       0.4
P1        44    31.32       0.5
P1        44    31.44       0.8
P1        44    32.79       2.6
P1        44    32.91       4.2
P1        44    33.00       4.4
P1        44    32.73       5.6
P1        44    33.11       7.0
P1        44    32.82       7.8

The lowest of them:
P1; a 6.906, b 9.808, c 11.399, α 68.3, β 73.9, γ 83.6
Er 0.073 0.840 0.968
Er 0.086 0.220 0.013
Er 0.538 0.469 0.017
Te 0.678 0.038 0.686
Te 0.314 0.734 0.323
Br 0.360 0.912 0.418
Br 0.027 0.609 0.502
Br 0.790 0.961 0.496
Br 0.370 0.162 0.614
Br 0.962 0.916 0.213
Br 0.881 0.267 0.571
Br 0.551 0.547 0.424
Br 0.442 0.742 0.821
Br 0.921 0.476 0.853
Br 0.431 0.380 0.836
Br 0.758 0.290 0.192
Br 0.180 0.578 0.158
Br 0.696 0.702 0.072
Cl 0.876 0.096 0.917
Cl 0.351 0.010 0.961
Cl 0.296 0.236 0.165
Cl 0.009 0.870 0.746
Er has 7 Br/Cl at 2.60–3.04 Å; Te has 3 Br at 2.45–2.52 Å.

The lowest states of the two searches for KEr3TeBr10Cl4, in the potential:
group  atoms  Å³/atom  meV/atom
P1        19    32.82       0.0
P1        19    32.90       0.8
P1        19    33.07       1.1
P1        38    33.07       1.2
P1        38    32.62       1.7
P1        38    33.09       1.7
P1        19    32.78       1.7
P1        38    32.69       2.6
P1        38    32.69       2.8
P1        38    32.84       3.1
P1        38    32.72       3.2
P1        38    32.73       3.2

The lowest of them:
P1; a 7.311, b 7.551, c 12.103, α 97.3, β 93.3, γ 108.9
K 0.650 0.500 0.593
Er 0.841 0.924 0.055
Er 0.106 0.791 0.320
Er 0.474 0.353 0.183
Te 0.023 0.158 0.686
Br 0.846 0.977 0.288
Br 0.835 0.844 0.831
Br 0.382 0.278 0.785
Br 0.091 0.818 0.545
Br 0.379 0.604 0.342
Br 0.950 0.416 0.807
Br 0.579 0.114 0.028
Br 0.102 0.734 0.089
Br 0.142 0.349 0.535
Br 0.665 0.045 0.578
Cl 0.127 0.246 0.077
Cl 0.817 0.466 0.301
Cl 0.554 0.607 0.051
Cl 0.391 0.113 0.328
K has 8 Br/Cl at 3.38–3.83 Å; Er has 6 Br/Cl at 2.60–2.81 Å; Te has 4 Br at 2.50–2.67 Å.

The lowest states of the two searches for KEr3Br6Cl4, in the potential:
group  atoms  Å³/atom  meV/atom
P1        28    32.08       0.0
P1        28    32.05       0.4
P1        28    32.13       0.4
P-1       28    31.97       0.5
P1        28    32.11       0.5
P-1       28    31.97       0.5
P1        28    32.32       2.4
P1        28    32.44       2.5
P1        28    32.28       2.6
P1        28    32.73       2.6
P1        28    32.32       2.7
P1        28    32.59       2.7

The lowest of them:
P1; a 7.048, b 8.136, c 16.572, α 83.0, β 81.4, γ 73.6
K 0.856 0.760 0.061
K 0.145 0.248 0.938
Er 0.496 0.752 0.501
Er 0.707 0.625 0.786
Er 0.271 0.876 0.220
Er 0.498 0.253 0.498
Er 0.724 0.126 0.780
Er 0.283 0.378 0.215
Br 0.566 0.564 0.203
Br 0.257 0.542 0.571
Br 0.256 0.905 0.058
Br 0.432 0.946 0.804
Br 0.735 0.960 0.427
Br 0.995 0.808 0.759
Br 0.000 0.192 0.242
Br 0.562 0.057 0.198
Br 0.738 0.103 0.942
Br 0.256 0.046 0.570
Br 0.739 0.463 0.429
Br 0.000 0.320 0.751
Cl 0.697 0.675 0.626
Cl 0.023 0.680 0.243
Cl 0.283 0.833 0.379
Cl 0.758 0.563 0.935
Cl 0.706 0.167 0.621
Cl 0.291 0.335 0.375
Cl 0.233 0.441 0.066
Cl 0.459 0.430 0.795
K has 7 Br/Cl at 3.02–3.51 Å; Er has 6 Br/Cl at 2.51–2.81 Å.

The lowest states of the two searches for KEr2Br7, in the potential:
group  atoms  Å³/atom  meV/atom
P21       40    31.15       0.0
P1        40    31.06       0.1
P-1       40    31.00       0.1
P1        40    31.02       0.1
P21/c     40    31.24       0.6
P21/c     40    31.23       0.6
P1        60    31.22       1.4
P-1       60    31.34       1.9
P-1       20    31.22       2.3
P-1       20    31.19       2.3
P1        20    31.31       3.3
P1        20    31.55       3.4

The lowest of them:
P1; a 7.148, b 13.064, c 13.343, α 90.0, β 90.5, γ 90.0
K 0.571 0.095 0.174
K 0.570 0.174 0.675
K 0.917 0.595 0.745
K 0.916 0.675 0.245
Er 0.038 0.050 0.458
Er 0.949 0.918 0.951
Er 0.949 0.352 0.451
Er 0.539 0.852 0.469
Er 0.539 0.418 0.969
Er 0.449 0.550 0.462
Er 0.449 0.720 0.962
Er 0.038 0.220 0.958
Br 0.661 0.859 0.084
Br 0.320 0.984 0.591
Br 0.725 0.176 0.400
Br 0.212 0.050 0.867
Br 0.828 0.910 0.336
Br 0.681 0.448 0.324
Br 0.681 0.821 0.824
Br 0.312 0.957 0.331
Br 0.763 0.675 0.518
Br 0.016 0.203 0.610
Br 0.660 0.411 0.584
Br 0.806 0.948 0.596
Br 0.214 0.219 0.369
Br 0.274 0.719 0.552
Br 0.176 0.457 0.588
Br 0.805 0.321 0.096
Br 0.763 0.594 0.019
Br 0.470 0.703 0.310
Br 0.311 0.312 0.831
Br 0.168 0.785 0.829
Br 0.167 0.485 0.328
Br 0.827 0.359 0.836
Br 0.018 0.066 0.110
Br 0.275 0.550 0.052
Br 0.177 0.813 0.088
Br 0.319 0.285 0.091
Br 0.470 0.566 0.810
Br 0.724 0.094 0.902
K has 8 Br at 3.25–3.83 Å; Er has 7 Br at 2.80–2.91 Å.

The lowest states of the two searches for KEr2Br3Cl4, in the potential:
group  atoms  Å³/atom  meV/atom
P1        40    28.32       0.0
P1        40    28.20       0.2
P1        40    28.31       0.2
P1        40    28.30       0.3
P1        40    28.13       0.9
P1        40    28.29       0.9
P1        40    28.45       1.0
P1        40    28.47       2.4
P1        40    28.42       2.4
P1        40    28.46       2.5
P1        20    28.43       2.6
P1        40    28.45       2.7

The lowest of them:
P1; a 6.860, b 12.799, c 13.256, α 77.6, β 85.0, γ 89.6
K 0.740 0.177 0.459
K 0.219 0.759 0.039
K 0.779 0.240 0.964
K 0.257 0.808 0.537
Er 0.205 0.404 0.246
Er 0.777 0.900 0.252
Er 0.694 0.593 0.261
Er 0.275 0.097 0.238
Er 0.302 0.405 0.737
Er 0.717 0.900 0.759
Er 0.801 0.597 0.751
Er 0.221 0.100 0.746
Br 0.955 0.240 0.196
Br 0.007 0.715 0.312
Br 0.255 0.214 0.403
Br 0.729 0.782 0.094
Br 0.887 0.427 0.390
Br 0.985 0.285 0.694
Br 0.042 0.762 0.802
Br 0.280 0.214 0.904
Br 0.755 0.788 0.592
Br 0.598 0.525 0.605
Br 0.043 0.471 0.888
Br 0.899 0.014 0.885
Cl 0.447 0.284 0.150
Cl 0.512 0.747 0.340
Cl 0.397 0.482 0.377
Cl 0.574 0.036 0.120
Cl 0.459 0.548 0.126
Cl 0.523 0.995 0.370
Cl 0.091 0.984 0.127
Cl 0.970 0.533 0.131
Cl 0.009 0.977 0.374
Cl 0.479 0.252 0.654
Cl 0.548 0.712 0.845
Cl 0.557 0.446 0.864
Cl 0.466 0.000 0.628
Cl 0.415 0.957 0.878
Cl 0.981 0.027 0.627
Cl 0.107 0.566 0.624
K has 9 or 10 Br/Cl at 3.14–3.96 Å; Er has 7 Br/Cl at 2.62–2.94 Å.

The lowest states of the two searches for ErBr2Cl, in the potential:
group  atoms  Å³/atom  meV/atom
P1        24    32.77       0.0
P1        24    32.80       0.4
C2        24    32.81       0.7
P1        24    32.77       0.7
P1        24    32.80       0.7
P1        24    32.83       0.8
P1        24    32.78       0.8
P1        24    32.86       0.8
P1        24    32.74       0.9
P1        24    32.79       0.9
P1        24    32.78       0.9
P1        32    32.89       1.0

The lowest of them:
P1; a 6.986, b 7.010, c 18.468, α 89.9, β 89.8, γ 60.4
Er 0.116 0.442 0.670
Er 0.443 0.780 0.670
Er 0.782 0.778 0.327
Er 0.118 0.108 0.328
Er 0.444 0.109 0.005
Er 0.106 0.779 0.005
Br 0.777 0.091 0.918
Br 0.430 0.462 0.584
Br 0.819 0.442 0.239
Br 0.777 0.474 0.757
Br 0.101 0.444 0.411
Br 0.428 0.791 0.920
Br 0.448 0.789 0.412
Br 0.406 0.445 0.093
Br 0.798 0.094 0.414
Br 0.782 0.762 0.587
Br 0.126 0.111 0.586
Br 0.126 0.442 0.922
Cl 0.150 0.068 0.082
Cl 0.404 0.111 0.748
Cl 0.452 0.067 0.250
Cl 0.155 0.733 0.748
Cl 0.773 0.822 0.083
Cl 0.073 0.822 0.250
Er has 6 Br/Cl at 2.62–2.78 Å.

The lowest states of the two searches for KTeBr5, in the potential:
group  atoms  Å³/atom  meV/atom
C2/m      14    32.40       0.0
P-1       14    32.40       0.0
P-1       28    32.70       0.2
P1        28    32.70       0.2
P21       28    32.45       0.4
P-1       56    32.39       0.6
P-1       28    32.39       0.6
P21/c     56    32.69       0.6
P21/c     56    32.70       0.6
P-1       14    32.38       0.7
P-1       14    32.38       0.7
P-1       28    32.48       2.1

The lowest of them:
C2/m; a 11.170, b 11.548, c 7.474, α 90.0, β 109.8, γ 90.0
K 4h 0.500 0.256 0.500
Te 4i 0.314 0.000 0.819
Br 4i 0.444 0.000 0.240
Br 8j 0.684 0.231 0.203
Br 4i 0.193 0.000 0.464
Br 4i 0.106 0.000 0.891
K has 10 Br at 3.48–3.94 Å; Te has 6 Br at 2.54–2.99 Å.

The lowest states of the two searches for KTe2Br9, in the potential:
group  atoms  Å³/atom  meV/atom
P-1       24    32.10       0.0
P1        24    33.92       7.2
C2/c      24    31.91       7.6
C2/c      24    31.92       7.6
C2        12    32.05       8.2
P-1       24    32.96       9.4
P-1       24    32.96       9.4
P-1       24    33.92       9.4
P-1       24    33.59       9.5
P1        24    32.65      10.0
P-1       24    32.88      10.0
P1        24    32.87      10.0

The lowest of them:
P-1; a 7.269, b 9.957, c 11.698, α 113.4, β 90.9, γ 96.4
K 2i 0.131 0.233 0.395
Te 2i 0.325 0.623 0.795
Te 2i 0.239 0.759 0.254
Br 2i 0.548 0.057 0.794
Br 2i 0.028 0.530 0.333
Br 2i 0.235 0.944 0.484
Br 2i 0.383 0.663 0.596
Br 2i 0.049 0.153 0.804
Br 2i 0.745 0.446 0.990
Br 2i 0.348 0.254 0.116
Br 2i 0.570 0.667 0.330
Br 2i 0.173 0.862 0.888
K has 11 Br at 3.43–3.98 Å; Te has 5 or 6 Br at 2.50–2.91 Å.

The lowest states of the two searches for TeBr4, in the potential:
group  atoms  Å³/atom  meV/atom
C2/c      10    32.65       0.0
C2/c      10    32.65       0.0
P-1       20    32.71       0.3
P21/c     20    32.72       0.3
C2/c      10    32.74       0.6
C2/c      10    32.76       0.6
P-1       10    32.57       0.7
P-1       10    32.57       0.7
P-1       20    32.74       0.8
P-1       10    32.74       1.1
P21       20    32.64       1.4
Pca21     20    32.71       1.7

The lowest of them:
C2/c; a 12.363, b 7.752, c 6.815, α 90.0, β 90.7, γ 90.0
Te 4e 0.000 0.157 0.250
Br 8f 0.870 0.135 0.929
Br 8f 0.877 0.373 0.403
Te has 4 Br at 2.49–2.70 Å.
